# The filling of voids for S1: K4CrIr2O8

Its self-consistent runs, the preliminary ones and those for corrections included. Energies and band edges depend on the cutoff and k-points, and different programs and functionals share no zero
| Program | Functional | Cutoff (eV) | Cell | Å³/atom | k-points | Energy (eV) | Pressure (GPa) | Largest force (eV/Å) |
| --- | --- | --- | --- | --- | --- | --- | --- | --- |
| VASP | r2scan+rvv10 (spin) | 600 | K8Cr2Ir4O16 | 17.659 | 7 | −448.44593 | −0.078 | 0.0248 |
| VASP | r2scan+rvv10 (spin) | 600 | K8Cr2Ir4O16 | 17.625 | 7 | −448.58794 | 0.002 | 0.0133 |
| VASP | r2scan+rvv10 (spin) | 500 | K8Cr2Ir4O16Li1 | 18.735 | 5 | −452.90277 |  | 2.8776 |
| VASP | r2scan+rvv10 (spin) | 600 | K8Cr2Ir4O16Li1 | 16.966 | 7 | −454.44950 | −0.002 | 0.0268 |
| VASP | r2scan+rvv10 (spin) | 600 | K8Cr2Ir4O16Li1 | 16.987 | 7 | −454.44969 | −0.003 | 0.0065 |
| VASP | r2scan+rvv10 (spin) | 500 | K8Cr2Ir4O16Li2 | 19.085 | 6 | −458.33879 |  | 2.8456 |
| VASP | r2scan+rvv10 (spin) | 600 | K8Cr2Ir4O16Li2 | 17.519 | 10 | −459.74023 | 0.029 | 0.0182 |
| VASP | r2scan+rvv10 (spin) | 600 | K8Cr2Ir4O16Li2 | 17.532 | 10 | −459.73994 | 0.006 | 0.0216 |
| VASP | r2scan+rvv10 (spin) | 500 | K8Cr2Ir4O16Li1 | 16.987 | 5 | −454.35854 |  | 0.1202 |
| VASP | r2scan+rvv10 (spin) | 600 | K8Cr2Ir4O16Li1 | 16.991 | 16 | −454.44900 | 0.001 | 0.0060 |
| VASP | r2scan+rvv10 | 500 | K8Cr2Ir4O16Li1 | 16.991 | 12 | −454.13368 |  | 0.3894 |
| VASP | r2scan+rvv10 (spin) | 500 | K8Cr2Ir4O16Li1 | 16.991 | 12 | −454.37342 |  | 0.0226 |
| VASP | r2scan+rvv10 (spin) | 500 | K8Cr2Ir4O16Li1 | 16.991 | 12 | −454.29731 |  | 0.0988 |
| VASP | r2scan+rvv10 (spin) | 500 | K8Cr2Ir4O16Li1 | 16.991 | 12 | −454.37339 |  | 0.0224 |
| VASP | r2scan+rvv10 (spin) | 500 | K8Cr2Ir4O16Li1 | 16.991 | 12 | −454.29730 |  | 0.0994 |
| VASP | r2scan+rvv10 (spin) | 500 | K8Cr2Ir4O16Li1 | 19.390 | 12 | −451.58931 |  | 2.7202 |
| VASP | r2scan+rvv10 (spin) | 500 | K8Cr2Ir4O16Li1 | 19.390 | 12 | −451.49233 |  | 2.7252 |
| VASP | r2scan+rvv10 (spin) | 500 | K8Cr2Ir4O16Li1 | 19.390 | 12 | −451.58936 |  | 2.7202 |
| VASP | r2scan+rvv10 (spin) | 600 | K8Cr2Ir4O16Li1 | 16.993 | 33 | −454.44923 | 0.015 | 0.0058 |
| VASP | r2scan+rvv10 (spin) | 600 | K8Cr2Ir4O16Li1 | 16.988 | 16 | −454.37601 | −0.005 | 0.0031 |
| VASP | r2scan+rvv10 (spin) | 600 | K8Cr2Ir4O16Li1 | 16.989 | 16 | −454.37599 | −0.006 | 0.0032 |
| VASP | r2scan+rvv10 (spin) | 600 | K8Cr2Ir4O16Li1 | 16.981 | 33 | −454.37598 | 0.010 | 0.0038 |
| VASP | r2scan+rvv10 (spin) | 600 | K8Cr2Ir4O16Li1 | 16.982 | 33 | −454.37597 | 0.011 | 0.0055 |
| VASP | r2scan+rvv10 (spin) | 500 | K8Cr4O16 | 16.925 | 6 | −284.39742 |  | 0.3040 |
| VASP | r2scan+rvv10 | 600 | K8Cr4O16 | 15.991 | 5 | −284.65547 | 0.025 | 0.0145 |
| VASP | r2scan+rvv10 | 600 | K8Cr4O16 | 15.991 | 16 | −284.65645 | −0.056 | 0.0129 |
| VASP | r2scan+rvv10 (spin) | 500 | K12Ir12O36 | 14.113 | 4 | −1012.69524 |  | 0.1643 |
| VASP | r2scan+rvv10 | 600 | K12Ir12O36 | 13.895 | 4 | −1012.74924 | 0.063 | 0.0134 |
| VASP | r2scan+rvv10 (spin) | 500 | K12Ir12O36 | 13.895 | 4 | −1012.67920 |  | 0.0216 |
| VASP | r2scan+rvv10 | 500 | K12Ir12O36 | 13.895 | 4 | −1012.67104 |  | 0.0244 |
| VASP | r2scan+rvv10 (spin) | 500 | K12Ir12O36 | 13.895 | 4 | −1012.76853 |  | 0.0972 |
| VASP | r2scan+rvv10 (spin) | 500 | K12Ir12O36 | 13.895 | 6 | −1012.66941 |  | 0.0261 |
| VASP | r2scan+rvv10 (spin) | 600 | K12Ir12O36 | 13.895 | 8 | −1012.74158 | 0.069 | 0.0204 |
| VASP | r2scan+rvv10 (spin) | 600 | K12Ir12O36 | 13.895 | 8 | −1012.83064 | 0.308 | 0.1227 |
| VASP | r2scan+rvv10 (spin) | 500 | Li4Ir2O6 | 8.968 | 16 | −175.17809 |  | 0.1844 |
| VASP | r2scan+rvv10 | 600 | Li4Ir2O6 | 8.831 | 16 | −175.22453 | 0.004 | 0.0030 |
| VASP | r2scan+rvv10 | 600 | Li4Ir2O6 | 8.831 | 64 | −175.22410 | 0.004 | 0.0039 |
| VASP | r2scan+rvv10 | 600 | Li4Ir2O6 | 8.831 | 60 | −175.22423 | 0.006 | 0.0040 |
| VASP | r2scan+rvv10 (spin) | 500 | K6Li2Ir2O8 | 16.149 | 8 | −236.21052 |  | 0.2150 |
| VASP | r2scan+rvv10 (spin) | 600 | K6Li2Ir2O8 | 15.938 | 8 | −236.26526 | 0.021 | 0.0085 |
| VASP | r2scan+rvv10 (spin) | 600 | K6Li2Ir2O8 | 15.938 | 34 | −236.26562 | 0.050 | 0.0089 |
| VASP | r2scan+rvv10 | 500 | K6Li2Ir2O8 | 15.938 | 14 | −234.35884 |  | 0.1701 |
| VASP | r2scan+rvv10 (spin) | 500 | K6Li2Ir2O8 | 15.938 | 14 | −236.24080 |  | 0.0210 |
| VASP | r2scan+rvv10 (spin) | 500 | K6Li2Ir2O8 | 15.938 | 14 | −236.24923 |  | 0.0166 |
| VASP | r2scan+rvv10 (spin) | 500 | K12Li4Ir4O16 | 15.938 | 9 | −472.50401 |  | 0.0113 |
| VASP | r2scan+rvv10 (spin) | 500 | K6Li2Ir2O8 | 15.938 | 14 | −236.24199 |  | 0.0202 |
| VASP | r2scan+rvv10 (spin) | 600 | K6Li2Ir2O8 | 15.938 | 24 | −236.27410 | 0.022 | 0.0096 |
| VASP | r2scan+rvv10 (spin) | 600 | K8Cr2Ir4O16Li1 | 16.993 | 33 | −454.44925 | −0.048 | 0.0083 |
| VASP | r2scan+rvv10 (spin) | 600 | K8Cr2Ir4O16Li1 | 16.993 | 33 | −454.44925 | −0.004 | 0.0065 |
